# Inelastic neutron scattering: Rb9Ca5Sn4H27, polymorph S12

The nominal charges in Rb9Ca5Sn4H27 are Rb +1, Ca +2, Sn +2 and H -1.

Inelastic neutron scattering of polymorph S12: peaks of a powder's coherent one-phonon spectrum at 20 K, from the learned potential's phonons, averaged over Q from 2 to 10 1/Å
A peak is a bin, 1.30 meV wide, that stands over three combined standard errors above the dip between it and any higher one. The search starts after the first bin that lies wholly above 0.1 THz, and at most the ten highest are listed.
| Energy (meV) | THz | S (fm² per meV and atom) | Standard error of S over ten batches of directions |
| --- | --- | --- | --- |
| 4.5 | 1.10 | 0.2401 | ±0.0024 |
| 13.6 | 3.29 | 0.0428 | ±0.0009 |
| 17.5 | 4.23 | 0.0422 | ±0.0003 |
| 26.6 | 6.42 | 0.0493 | ±0.0008 |
| 29.2 | 7.05 | 0.0325 | ±0.0005 |
| 51.2 | 12.38 | 0.0447 | ±0.0007 |
| 61.6 | 14.89 | 0.0396 | ±0.0009 |
| 70.6 | 17.08 | 0.0461 | ±0.0010 |
| 74.5 | 18.02 | 0.0309 | ±0.0006 |
| 95.3 | 23.03 | 0.0314 | ±0.0004 |

Limits and warnings
The bars cover the sampling alone. Incoherent scattering, absorption, scattering by several phonons and the modes' widths are left out, as is which Q and E an instrument can reach.
For these phonons DFT's structure of S12 was relaxed afresh in the learned potential, which changed it by −0.9% in volume and up to 0.92 Å in an atom's place. The phonons are those of the result, which can differ from the search's structure too.
In S12 65% of the rms force at 100 K isn't harmonic, so its values at that temperature and above are rough.
No separate long-range electric term is added to the phonons, so the splitting of longitudinal from transverse optical modes is missing at Γ and rough near it.
Ordinary hydrogen scatters mostly incoherently, so a measured spectrum would follow its own motion instead.

Wall time and hardware
The phonons, the pair distributions and the neutron spectra together, in the learned potential, for S12 (45 atoms in the cell): 38 s on one H100 and 20 CPU cores, both shared with up to five other calculations.
